# Tests for magnetic moments: Zn5SbSe4SCl3

The nominal charges in Zn5SbSe4SCl3 are Zn +2, Sb +3, Se -2, S -2 and Cl -1.

Our DFT code, spin-polarised r²SCAN, polymorph F1 (state F1-1), seeded moments: parallel (some lines and columns)
Crystal: 14 atoms, lattice volume = 328.197 Å³
Starting moments: Σ|m| = 14 μB on 14 of 14 sites
SCF iter   1: F=-49204.304040 eV  dr2=8.65e0  M=0.000 μB ∫|m|=0.867 μB
SCF iter   2: F=-49207.598488 eV  dr2=2.90e0  M=0.000 μB ∫|m|=0.593 μB
SCF iter   9: F=-49208.593831 eV  dr2=1.03e-4  M=0.000 μB ∫|m|=0.038 μB
SCF iter  17: F=-49208.593988 eV  dr2=5.11e-10  M=0.000 μB ∫|m|=0.000 μB
SCF converged after 17 iterations
Magnetization: 0.0000 μB (83.0000 up, 83.0000 down)
Absolute magnetization: 0.0000 μB (∫|ρ↑−ρ↓|, with the PAW one-centre terms)
E sigma→0 (E₀):  -49208.593988 eV

Our DFT code, spin-polarised r²SCAN, polymorph F1 (state F1-1), seeded moments: opposed 1 (some lines and columns)
Crystal: 14 atoms, lattice volume = 328.197 Å³
Starting moments: Σ|m| = 14 μB on 14 of 14 sites
SCF iter   1: F=-49204.140733 eV  dr2=8.65e0  M=0.000 μB ∫|m|=1.458 μB
SCF iter   2: F=-49207.511348 eV  dr2=2.90e0  M=0.000 μB ∫|m|=1.169 μB
SCF iter  10: F=-49208.593762 eV  dr2=5.98e-6  M=0.000 μB ∫|m|=0.059 μB
SCF iter  18: F=-49208.593988 eV  dr2=9.27e-11  M=0.000 μB ∫|m|=0.000 μB
SCF converged after 18 iterations
Magnetization: 0.0000 μB (83.0000 up, 83.0000 down)
Absolute magnetization: 0.0001 μB (∫|ρ↑−ρ↓|, with the PAW one-centre terms)
E sigma→0 (E₀):  -49208.593988 eV

Our DFT code, spin-polarised r²SCAN, polymorph F1 (state F1-1), seeded moments: opposed 2 (some lines and columns)
Crystal: 14 atoms, lattice volume = 328.197 Å³
Starting moments: Σ|m| = 14 μB on 14 of 14 sites
SCF iter   1: F=-49204.121701 eV  dr2=8.69e0  M=0.000 μB ∫|m|=1.277 μB
SCF iter   2: F=-49207.521951 eV  dr2=2.90e0  M=0.000 μB ∫|m|=0.995 μB
SCF iter  10: F=-49208.593797 eV  dr2=6.10e-6  M=0.000 μB ∫|m|=0.049 μB
SCF iter  18: F=-49208.593988 eV  dr2=9.04e-11  M=0.000 μB ∫|m|=0.000 μB
SCF converged after 18 iterations
Magnetization: 0.0000 μB (83.0000 up, 83.0000 down)
Absolute magnetization: 0.0000 μB (∫|ρ↑−ρ↓|, with the PAW one-centre terms)
E sigma→0 (E₀):  -49208.593988 eV

Our DFT code, spin-polarised r²SCAN, polymorph F2 (state F2-338), seeded moments: parallel (some lines and columns)
Crystal: 56 atoms, lattice volume = 1327.675 Å³
Starting moments: Σ|m| = 56 μB on 56 of 56 sites
SCF iter   1: F=-196817.180248 eV  dr2=3.50e1  M=0.000 μB ∫|m|=3.546 μB
SCF iter   2: F=-196830.803430 eV  dr2=1.16e1  M=0.000 μB ∫|m|=2.459 μB
SCF iter  10: F=-196834.840983 eV  dr2=1.02e-4  M=0.000 μB ∫|m|=0.071 μB
SCF iter  18: F=-196834.841126 eV  dr2=1.08e-9  M=0.000 μB ∫|m|=0.000 μB
SCF converged after 18 iterations
Magnetization: 0.0000 μB (332.0000 up, 332.0000 down)
Absolute magnetization: 0.0001 μB (∫|ρ↑−ρ↓|, with the PAW one-centre terms)
E sigma→0 (E₀):  -196834.841126 eV

Our DFT code, spin-polarised r²SCAN, polymorph F2 (state F2-338), seeded moments: opposed 1 (some lines and columns)
Crystal: 56 atoms, lattice volume = 1327.675 Å³
Starting moments: Σ|m| = 56 μB on 56 of 56 sites
SCF iter   1: F=-196816.553423 eV  dr2=3.51e1  M=0.000 μB ∫|m|=5.159 μB
SCF iter   2: F=-196830.525461 eV  dr2=1.15e1  M=0.000 μB ∫|m|=4.046 μB
SCF iter  10: F=-196834.840361 eV  dr2=2.46e-5  M=0.000 μB ∫|m|=0.197 μB
SCF iter  19: F=-196834.841126 eV  dr2=6.34e-11  M=0.000 μB ∫|m|=0.000 μB
SCF converged after 19 iterations
Magnetization: 0.0000 μB (332.0000 up, 332.0000 down)
Absolute magnetization: 0.0001 μB (∫|ρ↑−ρ↓|, with the PAW one-centre terms)
E sigma→0 (E₀):  -196834.841126 eV

Our DFT code, spin-polarised r²SCAN, polymorph F2 (state F2-338), seeded moments: opposed 2 (some lines and columns)
Crystal: 56 atoms, lattice volume = 1327.675 Å³
Starting moments: Σ|m| = 56 μB on 56 of 56 sites
SCF iter   1: F=-196816.594689 eV  dr2=3.51e1  M=0.000 μB ∫|m|=4.735 μB
SCF iter   2: F=-196830.549820 eV  dr2=1.15e1  M=0.000 μB ∫|m|=3.667 μB
SCF iter  10: F=-196834.840442 eV  dr2=2.43e-5  M=0.000 μB ∫|m|=0.167 μB
SCF iter  19: F=-196834.841126 eV  dr2=6.36e-11  M=0.000 μB ∫|m|=0.000 μB
SCF converged after 19 iterations
Magnetization: 0.0000 μB (332.0000 up, 332.0000 down)
Absolute magnetization: 0.0001 μB (∫|ρ↑−ρ↓|, with the PAW one-centre terms)
E sigma→0 (E₀):  -196834.841126 eV

Our DFT code, spin-polarised r²SCAN, polymorph S318, seeded moments: parallel (some lines and columns)
Crystal: 28 atoms, lattice volume = 692.539 Å³
Starting moments: Σ|m| = 28 μB on 28 of 28 sites
SCF iter   1: F=-98401.653997 eV  dr2=2.83e1  M=0.000 μB ∫|m|=1.833 μB
SCF iter   2: F=-98413.056862 eV  dr2=9.85e0  M=0.000 μB ∫|m|=1.246 μB
SCF iter   9: F=-98417.656054 eV  dr2=3.25e-4  M=0.000 μB ∫|m|=0.059 μB
SCF iter  17: F=-98417.656288 eV  dr2=2.19e-9  M=0.000 μB ∫|m|=0.000 μB
SCF converged after 17 iterations
Magnetization: 0.0000 μB (166.0000 up, 166.0000 down)
Absolute magnetization: 0.0001 μB (∫|ρ↑−ρ↓|, with the PAW one-centre terms)
E sigma→0 (E₀):  -98417.656288 eV

Our DFT code, spin-polarised r²SCAN, polymorph S318, seeded moments: opposed 1 (some lines and columns)
Crystal: 28 atoms, lattice volume = 692.539 Å³
Starting moments: Σ|m| = 28 μB on 28 of 28 sites
SCF iter   1: F=-98401.087671 eV  dr2=2.86e1  M=0.000 μB ∫|m|=2.766 μB
SCF iter   2: F=-98412.912321 eV  dr2=9.81e0  M=0.000 μB ∫|m|=2.129 μB
SCF iter  10: F=-98417.655923 eV  dr2=2.12e-5  M=0.000 μB ∫|m|=0.099 μB
SCF iter  18: F=-98417.656288 eV  dr2=1.06e-10  M=0.000 μB ∫|m|=0.000 μB
SCF converged after 18 iterations
Magnetization: 0.0000 μB (166.0000 up, 166.0000 down)
Absolute magnetization: 0.0001 μB (∫|ρ↑−ρ↓|, with the PAW one-centre terms)
E sigma→0 (E₀):  -98417.656288 eV

Our DFT code, spin-polarised r²SCAN, polymorph S318, seeded moments: opposed 2 (some lines and columns)
Crystal: 28 atoms, lattice volume = 692.539 Å³
Starting moments: Σ|m| = 28 μB on 28 of 28 sites
SCF iter   1: F=-98401.077640 eV  dr2=2.87e1  M=0.000 μB ∫|m|=2.396 μB
SCF iter   2: F=-98412.934050 eV  dr2=9.81e0  M=0.000 μB ∫|m|=1.780 μB
SCF iter  10: F=-98417.656031 eV  dr2=2.12e-5  M=0.000 μB ∫|m|=0.075 μB
SCF iter  18: F=-98417.656288 eV  dr2=1.04e-10  M=0.000 μB ∫|m|=0.000 μB
SCF converged after 18 iterations
Magnetization: 0.0000 μB (166.0000 up, 166.0000 down)
Absolute magnetization: 0.0001 μB (∫|ρ↑−ρ↓|, with the PAW one-centre terms)
E sigma→0 (E₀):  -98417.656288 eV

Our DFT code, spin-polarised r²SCAN, polymorph S352, seeded moments: parallel (some lines and columns)
Crystal: 14 atoms, lattice volume = 348.306 Å³
Starting moments: Σ|m| = 14 μB on 14 of 14 sites
SCF iter   1: F=-49201.081091 eV  dr2=1.38e1  M=0.000 μB ∫|m|=0.913 μB
SCF iter   2: F=-49206.601939 eV  dr2=4.83e0  M=0.000 μB ∫|m|=0.623 μB
SCF iter   9: F=-49208.824620 eV  dr2=2.14e-4  M=0.000 μB ∫|m|=0.031 μB
SCF iter  17: F=-49208.824754 eV  dr2=1.76e-9  M=0.000 μB ∫|m|=0.000 μB
SCF converged after 17 iterations
Magnetization: 0.0000 μB (83.0000 up, 83.0000 down)
Absolute magnetization: 0.0000 μB (∫|ρ↑−ρ↓|, with the PAW one-centre terms)
E sigma→0 (E₀):  -49208.824754 eV

Our DFT code, spin-polarised r²SCAN, polymorph S352, seeded moments: opposed 1 (some lines and columns)
Crystal: 14 atoms, lattice volume = 348.306 Å³
Starting moments: Σ|m| = 14 μB on 14 of 14 sites
SCF iter   1: F=-49200.804965 eV  dr2=1.40e1  M=0.000 μB ∫|m|=1.491 μB
SCF iter   2: F=-49206.513784 eV  dr2=4.82e0  M=0.000 μB ∫|m|=1.158 μB
SCF iter  10: F=-49208.824547 eV  dr2=1.44e-5  M=0.000 μB ∫|m|=0.055 μB
SCF iter  18: F=-49208.824754 eV  dr2=8.28e-11  M=0.000 μB ∫|m|=0.000 μB
SCF converged after 18 iterations
Magnetization: 0.0000 μB (83.0000 up, 83.0000 down)
Absolute magnetization: 0.0001 μB (∫|ρ↑−ρ↓|, with the PAW one-centre terms)
E sigma→0 (E₀):  -49208.824754 eV

Our DFT code, spin-polarised r²SCAN, polymorph S352, seeded moments: opposed 2 (some lines and columns)
Crystal: 14 atoms, lattice volume = 348.306 Å³
Starting moments: Σ|m| = 14 μB on 14 of 14 sites
SCF iter   1: F=-49200.874866 eV  dr2=1.39e1  M=0.000 μB ∫|m|=1.316 μB
SCF iter   2: F=-49206.533323 eV  dr2=4.82e0  M=0.000 μB ∫|m|=1.012 μB
SCF iter  10: F=-49208.824553 eV  dr2=1.47e-5  M=0.000 μB ∫|m|=0.050 μB
SCF iter  18: F=-49208.824754 eV  dr2=6.47e-11  M=0.000 μB ∫|m|=0.000 μB
SCF converged after 18 iterations
Magnetization: 0.0000 μB (83.0000 up, 83.0000 down)
Absolute magnetization: 0.0001 μB (∫|ρ↑−ρ↓|, with the PAW one-centre terms)
E sigma→0 (E₀):  -49208.824754 eV

Our DFT code, spin-polarised r²SCAN, polymorph S390, seeded moments: parallel (some lines and columns)
Crystal: 14 atoms, lattice volume = 349.061 Å³
Starting moments: Σ|m| = 14 μB on 14 of 14 sites
SCF iter   1: F=-49200.992153 eV  dr2=1.39e1  M=0.000 μB ∫|m|=0.908 μB
SCF iter   2: F=-49206.574227 eV  dr2=4.81e0  M=0.000 μB ∫|m|=0.622 μB
SCF iter   9: F=-49208.808986 eV  dr2=1.56e-4  M=0.000 μB ∫|m|=0.032 μB
SCF iter  17: F=-49208.809113 eV  dr2=9.09e-10  M=0.000 μB ∫|m|=0.000 μB
SCF converged after 17 iterations
Magnetization: 0.0000 μB (83.0000 up, 83.0000 down)
Absolute magnetization: 0.0000 μB (∫|ρ↑−ρ↓|, with the PAW one-centre terms)
E sigma→0 (E₀):  -49208.809113 eV

Our DFT code, spin-polarised r²SCAN, polymorph S390, seeded moments: opposed 1 (some lines and columns)
Crystal: 14 atoms, lattice volume = 349.061 Å³
Starting moments: Σ|m| = 14 μB on 14 of 14 sites
SCF iter   1: F=-49200.705359 eV  dr2=1.40e1  M=0.000 μB ∫|m|=1.492 μB
SCF iter   2: F=-49206.487506 eV  dr2=4.80e0  M=0.000 μB ∫|m|=1.158 μB
SCF iter  10: F=-49208.808904 eV  dr2=9.19e-6  M=0.000 μB ∫|m|=0.055 μB
SCF iter  19: F=-49208.809113 eV  dr2=1.28e-11  M=0.000 μB ∫|m|=0.000 μB
SCF converged after 19 iterations
Magnetization: 0.0000 μB (83.0000 up, 83.0000 down)
Absolute magnetization: 0.0000 μB (∫|ρ↑−ρ↓|, with the PAW one-centre terms)
E sigma→0 (E₀):  -49208.809113 eV

Our DFT code, spin-polarised r²SCAN, polymorph S390, seeded moments: opposed 2 (some lines and columns)
Crystal: 14 atoms, lattice volume = 349.061 Å³
Starting moments: Σ|m| = 14 μB on 14 of 14 sites
SCF iter   1: F=-49200.782858 eV  dr2=1.40e1  M=0.000 μB ∫|m|=1.290 μB
SCF iter   2: F=-49206.510736 eV  dr2=4.80e0  M=0.000 μB ∫|m|=0.974 μB
SCF iter  10: F=-49208.808923 eV  dr2=9.47e-6  M=0.000 μB ∫|m|=0.049 μB
SCF iter  19: F=-49208.809113 eV  dr2=1.92e-11  M=0.000 μB ∫|m|=0.000 μB
SCF converged after 19 iterations
Magnetization: 0.0000 μB (83.0000 up, 83.0000 down)
Absolute magnetization: 0.0000 μB (∫|ρ↑−ρ↓|, with the PAW one-centre terms)
E sigma→0 (E₀):  -49208.809113 eV

Our DFT code, spin-polarised r²SCAN, polymorph S460, seeded moments: parallel (some lines and columns)
Crystal: 28 atoms, lattice volume = 689.060 Å³
Starting moments: Σ|m| = 28 μB on 28 of 28 sites
SCF iter   1: F=-98402.151428 eV  dr2=2.76e1  M=0.000 μB ∫|m|=1.834 μB
SCF iter   2: F=-98413.004862 eV  dr2=9.77e0  M=0.000 μB ∫|m|=1.245 μB
SCF iter   9: F=-98417.492048 eV  dr2=4.10e-4  M=0.000 μB ∫|m|=0.062 μB
SCF iter  17: F=-98417.492310 eV  dr2=2.68e-9  M=0.000 μB ∫|m|=0.000 μB
SCF converged after 17 iterations
Magnetization: 0.0000 μB (166.0000 up, 166.0000 down)
Absolute magnetization: 0.0001 μB (∫|ρ↑−ρ↓|, with the PAW one-centre terms)
E sigma→0 (E₀):  -98417.492310 eV

Our DFT code, spin-polarised r²SCAN, polymorph S460, seeded moments: opposed 1 (some lines and columns)
Crystal: 28 atoms, lattice volume = 689.060 Å³
Starting moments: Σ|m| = 28 μB on 28 of 28 sites
SCF iter   1: F=-98401.590674 eV  dr2=2.78e1  M=0.000 μB ∫|m|=2.706 μB
SCF iter   2: F=-98412.864254 eV  dr2=9.74e0  M=0.000 μB ∫|m|=2.074 μB
SCF iter  10: F=-98417.491902 eV  dr2=2.97e-5  M=0.000 μB ∫|m|=0.103 μB
SCF iter  19: F=-98417.492310 eV  dr2=4.27e-11  M=0.000 μB ∫|m|=0.000 μB
SCF converged after 19 iterations
Magnetization: 0.0000 μB (166.0000 up, 166.0000 down)
Absolute magnetization: 0.0001 μB (∫|ρ↑−ρ↓|, with the PAW one-centre terms)
E sigma→0 (E₀):  -98417.492310 eV

Our DFT code, spin-polarised r²SCAN, polymorph S460, seeded moments: opposed 2 (some lines and columns)
Crystal: 28 atoms, lattice volume = 689.060 Å³
Starting moments: Σ|m| = 28 μB on 28 of 28 sites
SCF iter   1: F=-98401.669578 eV  dr2=2.78e1  M=0.000 μB ∫|m|=2.488 μB
SCF iter   2: F=-98412.903341 eV  dr2=9.73e0  M=0.000 μB ∫|m|=1.879 μB
SCF iter  10: F=-98417.491922 eV  dr2=3.10e-5  M=0.000 μB ∫|m|=0.097 μB
SCF iter  19: F=-98417.492310 eV  dr2=3.78e-11  M=0.000 μB ∫|m|=0.000 μB
SCF converged after 19 iterations
Magnetization: 0.0000 μB (166.0000 up, 166.0000 down)
Absolute magnetization: 0.0001 μB (∫|ρ↑−ρ↓|, with the PAW one-centre terms)
E sigma→0 (E₀):  -98417.492310 eV

Our DFT code, spin-polarised r²SCAN, polymorph S469, seeded moments: parallel (some lines and columns)
Crystal: 14 atoms, lattice volume = 332.942 Å³
Starting moments: Σ|m| = 14 μB on 14 of 14 sites
SCF iter   1: F=-49204.073624 eV  dr2=8.99e0  M=0.000 μB ∫|m|=0.937 μB
SCF iter   2: F=-49207.549523 eV  dr2=2.99e0  M=0.000 μB ∫|m|=0.652 μB
SCF iter   9: F=-49208.539760 eV  dr2=1.75e-4  M=0.000 μB ∫|m|=0.040 μB
SCF iter  17: F=-49208.539931 eV  dr2=6.87e-10  M=0.000 μB ∫|m|=0.000 μB
SCF converged after 17 iterations
Magnetization: 0.0000 μB (83.0000 up, 83.0000 down)
Absolute magnetization: 0.0000 μB (∫|ρ↑−ρ↓|, with the PAW one-centre terms)
E sigma→0 (E₀):  -49208.539931 eV

Our DFT code, spin-polarised r²SCAN, polymorph S469, seeded moments: opposed 1 (some lines and columns)
Crystal: 14 atoms, lattice volume = 332.942 Å³
Starting moments: Σ|m| = 14 μB on 14 of 14 sites
SCF iter   1: F=-49203.854575 eV  dr2=9.05e0  M=0.000 μB ∫|m|=1.485 μB
SCF iter   2: F=-49207.456948 eV  dr2=2.99e0  M=0.000 μB ∫|m|=1.166 μB
SCF iter  10: F=-49208.539696 eV  dr2=1.95e-5  M=0.000 μB ∫|m|=0.056 μB
SCF iter  19: F=-49208.539931 eV  dr2=2.15e-11  M=0.000 μB ∫|m|=0.000 μB
SCF converged after 19 iterations
Magnetization: 0.0000 μB (83.0000 up, 83.0000 down)
Absolute magnetization: 0.0000 μB (∫|ρ↑−ρ↓|, with the PAW one-centre terms)
E sigma→0 (E₀):  -49208.539931 eV

Our DFT code, spin-polarised r²SCAN, polymorph S469, seeded moments: opposed 2 (some lines and columns)
Crystal: 14 atoms, lattice volume = 332.942 Å³
Starting moments: Σ|m| = 14 μB on 14 of 14 sites
SCF iter   1: F=-49203.984248 eV  dr2=8.97e0  M=0.000 μB ∫|m|=1.215 μB
SCF iter   2: F=-49207.496426 eV  dr2=2.99e0  M=0.000 μB ∫|m|=0.951 μB
SCF iter  10: F=-49208.539709 eV  dr2=1.91e-5  M=0.000 μB ∫|m|=0.053 μB
SCF iter  19: F=-49208.539931 eV  dr2=2.75e-11  M=0.000 μB ∫|m|=0.000 μB
SCF converged after 19 iterations
Magnetization: 0.0000 μB (83.0000 up, 83.0000 down)
Absolute magnetization: 0.0000 μB (∫|ρ↑−ρ↓|, with the PAW one-centre terms)
E sigma→0 (E₀):  -49208.539931 eV
